# A search for the first reaction for F1-1: Li20Zr2Ti

Its self-consistent runs, the preliminary ones and those for corrections included. Energies and band edges depend on the cutoff and k-points, and different programs and functionals share no zero
| Program | Functional | Cutoff (eV) | Cell | Å³/atom | k-points | Energy (eV) | Pressure (GPa) | Largest force (eV/Å) |
| --- | --- | --- | --- | --- | --- | --- | --- | --- |
| VASP | r2scan+rvv10 (spin) | 500 | Zr4N2 | 16.153 | 12 | −123.85931 |  | 0.1851 |
| VASP | r2scan+rvv10 | 600 | Zr4N2 | 16.015 | 15 | −123.92768 | 0.097 | 0.0055 |
| VASP | r2scan+rvv10 (spin) | 500 | Zr4N2 | 16.015 | 36 | −123.85480 |  | 0.1287 |
| VASP | r2scan+rvv10 | 500 | Zr4N2 | 16.015 | 36 | −123.85480 |  | 0.1287 |
| VASP | r2scan+rvv10 | 600 | Zr4N2 | 16.015 | 64 | −123.94027 | 0.344 | 0.0951 |
| VASP | r2scan+rvv10 (spin) | 500 | Zr1Ti2N1 | 15.134 | 21 | −67.64300 |  | 0.2483 |
| VASP | r2scan+rvv10 | 600 | Zr1Ti2N1 | 15.004 | 30 | −67.72643 | −0.058 | 0.0003 |
| VASP | r2scan+rvv10 (spin) | 500 | Zr1Ti2N1 | 15.004 | 80 | −67.65526 |  | 0.0325 |
| VASP | r2scan+rvv10 | 500 | Zr1Ti2N1 | 15.004 | 80 | −67.65526 |  | 0.0327 |
| VASP | r2scan+rvv10 | 600 | Zr1Ti2N1 | 15.004 | 325 | −67.71582 | 0.251 | 0.0347 |
| VASP | r2scan+rvv10 (spin) | 500 | Zr7Ti11N6 | 15.299 | 7 | −414.85198 |  | 0.4583 |
| VASP | r2scan+rvv10 | 600 | Zr7Ti11N6 | 15.288 | 13 | −415.36544 | −0.035 | 0.0130 |
| VASP | r2scan+rvv10 (spin) | 500 | Zr7Ti11N6 | 15.288 | 38 | −415.05797 |  | 0.0428 |
| VASP | r2scan+rvv10 | 500 | Zr7Ti11N6 | 15.288 | 38 | −415.05797 |  | 0.0438 |
| VASP | r2scan+rvv10 | 600 | Zr7Ti11N6 | 15.288 | 71 | −415.39654 | −0.014 | 0.0551 |
| VASP | r2scan+rvv10 (spin) | 500 | Zr6Ti9N5 | 15.348 | 14 | −347.32333 |  | 0.5115 |
| VASP | r2scan+rvv10 | 600 | Zr6Ti9N5 | 15.339 | 19 | −347.71013 | −0.032 | 0.0102 |
| VASP | r2scan+rvv10 (spin) | 500 | Zr6Ti9N5 | 15.339 | 42 | −347.40818 |  | 0.0305 |
| VASP | r2scan+rvv10 | 500 | Zr6Ti9N5 | 15.339 | 42 | −347.40817 |  | 0.0266 |
| VASP | r2scan+rvv10 | 600 | Zr6Ti9N5 | 15.339 | 82 | −347.69115 | −0.028 | 0.0329 |
